# More states and competing phases in DFT: Y12ZnSn4

DFT here is VASP in r²SCAN+rVV10.

S24, as DFT relaxed it:
P1; a 8.511, b 8.757, c 8.759, α 63.5, β 61.0, γ 90.0
Y 0.930 0.840 0.186
Y 0.351 0.978 0.196
Y 0.736 0.443 0.307
Y 0.042 0.027 0.693
Y 0.296 0.235 0.766
Y 0.546 0.492 0.805
Y 0.614 0.735 0.000
Y 0.823 0.236 0.999
Y 0.121 0.506 0.444
Y 0.565 0.965 0.555
Y 0.062 0.234 0.234
Y 0.117 0.632 0.814
Zn 0.270 0.737 0.999
Sn 0.918 0.783 0.570
Sn 0.486 0.686 0.431
Sn 0.417 0.281 0.291
Sn 0.708 0.189 0.709
Y has 10 to 15 neighbours at 2.93–4.31 Å; Zn has 6 neighbours at 2.93–3.51 Å; Sn has 9 or 10 neighbours at 3.10–3.60 Å.

The relaxation of S24 on the coarser k-mesh, printed by the script:
step   energy/eV  volume/Å³  force/(eV/Å)  pressure/GPa  cycles
   1  -355.19908    483.941        0.2759         0.941      13
   2  -355.21689    493.683        0.2557        -0.161      15
   3   -355.2552    491.082        0.0523         0.026      14
   4  -355.25901    490.891        0.0176         0.023      15

VASP's OSZICAR for S24, on the final 5×5×5 k-mesh:
       N       E                     dE             d eps       ncg     rms          rms(c)
DAV:   1    -0.355291144314E+03   -0.35529E+03   -0.56173E+00 28888   0.154E+01    0.553E+00
DAV:   2    -0.355287152183E+03    0.39921E-02   -0.63792E-01 29856   0.904E+00    0.403E+00
DAV:   3    -0.355296269023E+03   -0.91168E-02   -0.18742E-01 31248   0.356E+00    0.300E+00
DAV:   4    -0.355306395716E+03   -0.10127E-01   -0.97483E-02 31192   0.217E+00    0.696E-01
DAV:   5    -0.355303428080E+03    0.29676E-02   -0.24572E-02 29600   0.196E+00    0.302E-01
DAV:   6    -0.355303645089E+03   -0.21701E-03   -0.61778E-03 31248   0.713E-01    0.103E-01
DAV:   7    -0.355303712368E+03   -0.67279E-04   -0.11473E-03 31248   0.429E-01    0.557E-02
DAV:   8    -0.355303726859E+03   -0.14491E-04   -0.33931E-04 28552   0.145E-01    0.321E-02
DAV:   9    -0.355303713632E+03    0.13227E-04   -0.97732E-05 19512   0.104E-01    0.115E-02
DAV:  10    -0.355303716821E+03   -0.31887E-05   -0.19592E-05 14472   0.571E-02
   1 F= -.35530372E+03 E0= -.35526380E+03  d E =-.798268E-01

S17, as DFT relaxed it:
P-1; a 8.551, b 11.242, c 12.480, α 63.7, β 70.0, γ 90.0
Y 2i 0.755 0.362 0.497
Y 2i 0.469 0.222 0.075
Y 2i 0.222 0.498 0.000
Y 2i 0.753 0.656 0.505
Y 2i 0.059 0.239 0.326
Y 2i 0.254 0.002 0.001
Y 2i 0.377 0.380 0.747
Y 2i 0.420 0.064 0.665
Y 2i 0.126 0.623 0.248
Y 2i 0.085 0.937 0.335
Y 2i 0.385 0.760 0.674
Y 2i 0.959 0.206 0.070
Zn 2i 0.898 0.467 0.204
Sn 2i 0.599 0.158 0.801
Sn 2i 0.406 0.452 0.188
Sn 2i 0.740 0.969 0.519
Sn 2i 0.099 0.152 0.802
Y has 11 to 16 neighbours at 2.93–4.39 Å; Zn has 7 neighbours at 2.93–3.06 Å; Sn has 8 or 9 neighbours at 3.02–3.61 Å.

The relaxation of S17 on the coarser k-mesh, printed by the script:
step   energy/eV  volume/Å³  force/(eV/Å)  pressure/GPa  cycles
   1  -710.75633    980.294        0.1552         0.866      17
   2  -710.78067   1000.016        0.1328        -0.235      18
   3  -710.82093    994.374        0.0383         -0.01      16
   4  -710.82383    993.317        0.0288         0.052      18
   5   -710.8267    993.754        0.0109         -0.02      20

VASP's OSZICAR for S17, on the final 4×4×3 k-mesh:
       N       E                     dE             d eps       ncg     rms          rms(c)
DAV:   1    -0.710993859429E+03   -0.71099E+03   -0.10597E+01 21800   0.168E+01    0.527E+00
DAV:   2    -0.710893471530E+03    0.10039E+00   -0.21329E+00 24000   0.138E+01    0.521E+00
DAV:   3    -0.710889720719E+03    0.37508E-02   -0.53321E-01 24856   0.470E+00    0.441E+00
DAV:   4    -0.710901507151E+03   -0.11786E-01   -0.13729E-01 24856   0.239E+00    0.363E+00
DAV:   5    -0.710914655452E+03   -0.13148E-01   -0.14967E-01 24824   0.197E+00    0.932E-01
DAV:   6    -0.710911951583E+03    0.27039E-02   -0.32444E-02 24760   0.154E+00    0.448E-01
DAV:   7    -0.710912566825E+03   -0.61524E-03   -0.89108E-03 24856   0.473E-01    0.147E-01
DAV:   8    -0.710912827925E+03   -0.26110E-03   -0.29245E-03 24856   0.446E-01    0.591E-02
DAV:   9    -0.710912925472E+03   -0.97547E-04   -0.11382E-03 21336   0.156E-01    0.410E-02
DAV:  10    -0.710912932109E+03   -0.66373E-05   -0.49836E-04 14368   0.153E-01    0.165E-02
DAV:  11    -0.710912950470E+03   -0.18361E-04   -0.22847E-04 13264   0.787E-02    0.116E-02
DAV:  12    -0.710912957617E+03   -0.71462E-05   -0.11206E-04 12032   0.847E-02    0.536E-03
DAV:  13    -0.710912959775E+03   -0.21579E-05   -0.55255E-05 10504   0.524E-02
   1 F= -.71091296E+03 E0= -.71084174E+03  d E =-.142437E+00

S18, as DFT relaxed it:
P31c; a 9.236, b 9.236, c 13.115, α 90.0, β 90.0, γ 120.0
Y 2a 0.000 0.000 0.949
Y 2b 0.333 0.667 0.133
Y 2b 0.333 0.667 0.434
Y 6c 0.958 0.293 0.105
Y 6c 0.916 0.336 0.367
Y 6c 0.722 0.050 0.766
Zn 2a 0.000 0.000 0.711
Sn 6c 0.367 0.328 0.511
Sn 2b 0.333 0.667 0.706
Y has 10 to 14 neighbours at 2.92–3.97 Å; Zn has 8 neighbours at 2.92–3.45 Å; Sn has 10 neighbours at 3.11–3.65 Å.

The relaxation of S18 on the coarser k-mesh, printed by the script:
step   energy/eV  volume/Å³  force/(eV/Å)  pressure/GPa  cycles
   1  -710.34178    954.085        0.1339         0.914      16
   2  -710.38276    973.293        0.1391        -0.207      17
   3  -710.44854    968.183        0.0523         0.066      16
   4  -710.44981    968.759        0.0129        -0.038      18

VASP's OSZICAR for S18, on the final 4×4×3 k-mesh:
       N       E                     dE             d eps       ncg     rms          rms(c)
DAV:   1    -0.710394495093E+03   -0.71039E+03   -0.10052E+01  7728   0.121E+01    0.624E+00
DAV:   2    -0.710454632491E+03   -0.60137E-01   -0.93506E-01  8368   0.809E+00    0.603E+00
DAV:   3    -0.710481373607E+03   -0.26741E-01   -0.26446E-01  8600   0.336E+00    0.437E+00
DAV:   4    -0.710507726625E+03   -0.26353E-01   -0.21232E-01  8416   0.284E+00    0.124E+00
DAV:   5    -0.710503017027E+03    0.47096E-02   -0.54411E-02  8080   0.234E+00    0.285E-01
DAV:   6    -0.710504335279E+03   -0.13183E-02   -0.17635E-02  8640   0.654E-01    0.159E-01
DAV:   7    -0.710504653231E+03   -0.31795E-03   -0.45728E-03  8592   0.564E-01    0.115E-01
DAV:   8    -0.710504689064E+03   -0.35833E-04   -0.18033E-03  6832   0.228E-01    0.339E-02
DAV:   9    -0.710504755021E+03   -0.65956E-04   -0.71255E-04  4936   0.185E-01    0.308E-02
DAV:  10    -0.710504772253E+03   -0.17232E-04   -0.33540E-04  4728   0.904E-02    0.610E-03
DAV:  11    -0.710504783572E+03   -0.11319E-04   -0.14767E-04  4168   0.974E-02    0.294E-03
DAV:  12    -0.710504792393E+03   -0.88213E-05   -0.66682E-05  3640   0.524E-02
   1 F= -.71050479E+03 E0= -.71042145E+03  d E =-.166682E+00

S28, as DFT relaxed it:
P2/c; a 12.286, b 6.509, c 17.243, α 90.0, β 134.0, γ 90.0
Y 4g 0.441 0.255 0.103
Y 4g 0.557 0.756 0.450
Y 4g 0.925 0.469 0.613
Y 4g 0.729 0.318 0.850
Y 4g 0.835 0.195 0.388
Y 4g 0.195 0.967 0.303
Zn 2f 0.500 0.973 0.250
Sn 4g 0.733 0.473 0.177
Sn 4g 0.879 0.963 0.563
Y has 10 to 13 neighbours at 2.78–4.03 Å; Zn has 8 neighbours at 2.78–3.33 Å; Sn has 9 neighbours at 3.05–3.43 Å.

The relaxation of S28 on the coarser k-mesh, printed by the script:
step   energy/eV  volume/Å³  force/(eV/Å)  pressure/GPa  cycles
   1  -710.85504    976.557        0.1799         0.863      14
   2  -710.88767    996.217        0.1698        -0.207      18
   3   -710.9248    993.392        0.1231        -0.098      17
   4  -710.93423    990.384        0.1028         0.139      17
   5   -710.9452    992.852        0.0311        -0.046      16
   6  -710.94837    992.025        0.0041         0.004      18

VASP's OSZICAR for S28, on the final 5×3×3 k-mesh:
       N       E                     dE             d eps       ncg     rms          rms(c)
DAV:   1    -0.711167977353E+03   -0.71117E+03   -0.10594E+01 12832   0.152E+01    0.556E+00
DAV:   2    -0.710969365472E+03    0.19861E+00   -0.23127E+00 14040   0.119E+01    0.520E+00
DAV:   3    -0.710990429046E+03   -0.21064E-01   -0.48747E-01 14400   0.498E+00    0.472E+00
DAV:   4    -0.711001262675E+03   -0.10834E-01   -0.14241E-01 14384   0.237E+00    0.353E+00
DAV:   5    -0.711009222905E+03   -0.79602E-02   -0.10901E-01 14328   0.195E+00    0.103E+00
DAV:   6    -0.711009897827E+03   -0.67492E-03   -0.23185E-02 14400   0.145E+00    0.395E-01
DAV:   7    -0.711010189757E+03   -0.29193E-03   -0.69249E-03 14400   0.454E-01    0.813E-02
DAV:   8    -0.711010331519E+03   -0.14176E-03   -0.24328E-03 14400   0.380E-01    0.734E-02
DAV:   9    -0.711010388360E+03   -0.56841E-04   -0.87106E-04 11184   0.175E-01    0.332E-02
DAV:  10    -0.711010400558E+03   -0.12199E-04   -0.35307E-04  8720   0.129E-01    0.255E-02
DAV:  11    -0.711010405459E+03   -0.49006E-05   -0.15078E-04  7504   0.847E-02    0.879E-03
DAV:  12    -0.711010397591E+03    0.78678E-05   -0.62884E-05  6464   0.707E-02
   1 F= -.71101040E+03 E0= -.71093082E+03  d E =-.159153E+00

S33, as DFT relaxed it:
P1; a 8.566, b 11.754, c 12.025, α 116.4, β 110.9, γ 90.0
Y 0.290 0.786 0.577
Y 0.717 0.218 0.436
Y 0.007 0.354 0.014
Y 0.935 0.785 0.872
Y 0.100 0.294 0.730
Y 0.382 0.616 0.294
Y 0.052 0.537 0.604
Y 0.351 0.295 0.236
Y 0.496 0.958 0.463
Y 0.191 0.028 0.851
Y 0.333 0.956 0.166
Y 0.223 0.616 0.993
Y 0.787 0.783 0.577
Y 0.227 0.213 0.451
Y 0.509 0.363 0.017
Y 0.444 0.784 0.882
Y 0.632 0.294 0.731
Y 0.912 0.617 0.294
Y 0.552 0.535 0.603
Y 0.886 0.295 0.237
Y 0.969 0.958 0.464
Y 0.661 0.029 0.852
Y 0.834 0.956 0.167
Y 0.771 0.616 0.993
Zn 0.199 0.491 0.398
Zn 0.881 0.488 0.760
Sn 0.033 0.086 0.066
Sn 0.850 0.087 0.699
Sn 0.124 0.804 0.247
Sn 0.545 0.101 0.090
Sn 0.341 0.099 0.681
Sn 0.688 0.482 0.375
Sn 0.607 0.768 0.213
Sn 0.390 0.483 0.779
Y has 11 to 16 neighbours at 2.93–4.29 Å; Zn has 7 or 8 neighbours at 2.93–3.51 Å; Sn has 8 or 9 neighbours at 3.03–3.80 Å.

The relaxation of S33 on the coarser k-mesh, printed by the script:
step   energy/eV  volume/Å³  force/(eV/Å)  pressure/GPa  cycles
   1  -710.64807    980.257        0.1717         0.873      17
   2  -710.67713    999.986        0.1596        -0.246      19
   3  -710.71103    994.956        0.0603         0.008      16
   4  -710.71481    993.996        0.0654         0.051      17
   5  -710.71612     994.79        0.0355         0.002      22

VASP's OSZICAR for S33, on the final 4×3×4 k-mesh:
       N       E                     dE             d eps       ncg     rms          rms(c)
DAV:   1    -0.711077442165E+03   -0.71108E+03   -0.11601E+01 22424   0.178E+01    0.550E+00
DAV:   2    -0.710778885497E+03    0.29856E+00   -0.28146E+00 23960   0.188E+01    0.492E+00
DAV:   3    -0.710781208402E+03   -0.23229E-02   -0.69743E-01 24776   0.567E+00    0.437E+00
DAV:   4    -0.710794320195E+03   -0.13112E-01   -0.15358E-01 24688   0.263E+00    0.430E+00
DAV:   5    -0.710799232766E+03   -0.49126E-02   -0.46049E-02 24856   0.139E+00    0.366E+00
DAV:   6    -0.710803520452E+03   -0.42877E-02   -0.99650E-02 23568   0.190E+00    0.127E+00
DAV:   7    -0.710803455877E+03    0.64575E-04   -0.22059E-02 23952   0.123E+00    0.428E-01
DAV:   8    -0.710804081774E+03   -0.62590E-03   -0.61384E-03 24856   0.446E-01    0.280E-01
DAV:   9    -0.710804150290E+03   -0.68516E-04   -0.19924E-03 22432   0.360E-01    0.153E-01
DAV:  10    -0.710804187312E+03   -0.37022E-04   -0.14384E-03 21640   0.228E-01    0.848E-02
DAV:  11    -0.710804230815E+03   -0.43503E-04   -0.52688E-04 20416   0.182E-01    0.592E-02
DAV:  12    -0.710804251845E+03   -0.21031E-04   -0.20758E-04 14720   0.810E-02    0.288E-02
DAV:  13    -0.710804249447E+03    0.23985E-05   -0.10160E-04 11824   0.780E-02
   1 F= -.71080425E+03 E0= -.71073361E+03  d E =-.141275E+00

S35, as DFT relaxed it:
P-1; a 8.992, b 11.204, c 11.249, α 72.8, β 66.5, γ 78.5
Y 1c 0.000 0.500 0.000
Y 1e 0.500 0.500 0.000
Y 2i 0.326 0.701 0.743
Y 2i 0.824 0.693 0.759
Y 2i 0.129 0.691 0.145
Y 2i 0.626 0.697 0.154
Y 2i 0.225 0.266 0.565
Y 1h 0.500 0.500 0.500
Y 1g 0.000 0.500 0.500
Y 2i 0.418 0.056 0.380
Y 2i 0.202 0.021 0.853
Y 2i 0.068 0.961 0.627
Y 2i 0.170 0.739 0.440
Y 2i 0.317 0.977 0.143
Zn 2i 0.525 0.201 0.594
Sn 2i 0.648 0.502 0.704
Sn 2i 0.043 0.191 0.069
Sn 2i 0.853 0.496 0.296
Sn 2i 0.460 0.804 0.929
Y has 9 to 15 neighbours at 2.77–4.24 Å; Zn has 5 neighbours at 2.77–3.19 Å; Sn has 9 neighbours at 3.05–3.37 Å.

The relaxation of S35 on the coarser k-mesh, printed by the script:
step   energy/eV  volume/Å³  force/(eV/Å)  pressure/GPa  cycles
   1  -710.64286     974.08         0.166         0.884      16
   2  -710.67308     993.69        0.1663        -0.243      20
   3  -710.73113    991.046        0.0919        -0.118      17
   4  -710.74152    987.833        0.0612         0.065      19
   5  -710.74747    987.752        0.0292         0.077      17
   6  -710.74891    988.868        0.0117         0.007      19

VASP's OSZICAR for S35, on the final 4×3×4 k-mesh:
       N       E                     dE             d eps       ncg     rms          rms(c)
DAV:   1    -0.710916284157E+03   -0.71092E+03   -0.11105E+01 22840   0.187E+01    0.564E+00
DAV:   2    -0.710827881912E+03    0.88402E-01   -0.18622E+00 23472   0.130E+01    0.609E+00
DAV:   3    -0.710805400331E+03    0.22482E-01   -0.51965E-01 24576   0.522E+00    0.498E+00
DAV:   4    -0.710817568380E+03   -0.12168E-01   -0.13366E-01 24584   0.253E+00    0.421E+00
DAV:   5    -0.710831663779E+03   -0.14095E-01   -0.17227E-01 24800   0.241E+00    0.131E+00
DAV:   6    -0.710828312074E+03    0.33517E-02   -0.38255E-02 24856   0.191E+00    0.480E-01
DAV:   7    -0.710828341073E+03   -0.28999E-04   -0.92035E-03 24792   0.684E-01    0.261E-01
DAV:   8    -0.710828666559E+03   -0.32549E-03   -0.37368E-03 24856   0.410E-01    0.817E-02
DAV:   9    -0.710828759644E+03   -0.93084E-04   -0.12375E-03 24856   0.266E-01    0.472E-02
DAV:  10    -0.710828789632E+03   -0.29989E-04   -0.43092E-04 17704   0.179E-01    0.294E-02
DAV:  11    -0.710828770178E+03    0.19454E-04   -0.20412E-04 14016   0.994E-02    0.169E-02
DAV:  12    -0.710828776745E+03   -0.65672E-05   -0.83065E-05 11440   0.913E-02
   1 F= -.71082878E+03 E0= -.71074752E+03  d E =-.162504E+00

S15, as DFT relaxed it:
Cm; a 20.871, b 9.035, c 14.785, α 90.0, β 134.4, γ 90.0
Y 4b 0.842 0.248 0.003
Y 2a 0.161 0.000 0.818
Y 2a 0.145 0.500 0.805
Y 2a 0.042 0.000 0.202
Y 2a 0.040 0.500 0.201
Y 2a 0.837 0.500 0.193
Y 2a 0.838 0.000 0.202
Y 2a 0.337 0.000 0.789
Y 4b 0.214 0.284 0.499
Y 2a 0.088 0.000 0.501
Y 2a 0.087 0.500 0.499
Y 2a 0.072 0.000 0.967
Y 2a 0.597 0.000 0.016
Y 2a 0.803 0.500 0.492
Y 2a 0.794 0.000 0.398
Y 4b 0.704 0.705 0.230
Y 4b 0.954 0.724 0.494
Y 4b 0.968 0.719 0.750
Y 2a 0.337 0.500 0.811
Zn 2a 0.873 0.000 0.662
Zn 2a 0.978 0.000 0.638
Sn 4b 0.190 0.250 0.701
Sn 4b 0.485 0.248 0.996
Sn 4b 0.190 0.749 0.996
Sn 4b 0.987 0.751 0.299
Y has 7 to 15 neighbours at 2.73–4.35 Å; Zn has 7 neighbours at 2.46–3.13 Å; Sn has 9 neighbours at 3.07–3.55 Å.

The relaxation of S15 on the coarser k-mesh, printed by the script:
step   energy/eV  volume/Å³  force/(eV/Å)  pressure/GPa  cycles
   1  -710.86826    981.149        0.3142         0.893      15
   2  -710.90359   1000.903         0.314        -0.234      20
   3  -710.95527    996.282        0.0443        -0.016      16
   4  -710.95733    995.877        0.0211         0.041      18

VASP's OSZICAR for S15, on the final 5×3×3 k-mesh:
       N       E                     dE             d eps       ncg     rms          rms(c)
DAV:   1    -0.711017461645E+03   -0.71102E+03   -0.10914E+01 18804   0.181E+01    0.579E+00
DAV:   2    -0.711008112972E+03    0.93487E-02   -0.15497E+00 20876   0.140E+01    0.568E+00
DAV:   3    -0.711026232307E+03   -0.18119E-01   -0.43378E-01 21988   0.483E+00    0.511E+00
DAV:   4    -0.711040429636E+03   -0.14197E-01   -0.18320E-01 21972   0.312E+00    0.237E+00
DAV:   5    -0.711046870114E+03   -0.64405E-02   -0.69789E-02 21980   0.229E+00    0.487E-01
DAV:   6    -0.711047469571E+03   -0.59946E-03   -0.18767E-02 21988   0.118E+00    0.323E-01
DAV:   7    -0.711047844258E+03   -0.37469E-03   -0.76217E-03 21988   0.533E-01    0.103E-01
DAV:   8    -0.711048076579E+03   -0.23232E-03   -0.29963E-03 21860   0.432E-01    0.554E-02
DAV:   9    -0.711048186529E+03   -0.10995E-03   -0.12333E-03 21612   0.213E-01    0.368E-02
DAV:  10    -0.711048208469E+03   -0.21939E-04   -0.46984E-04 12876   0.176E-01    0.220E-02
DAV:  11    -0.711048200636E+03    0.78327E-05   -0.23856E-04 12436   0.103E-01    0.804E-03
DAV:  12    -0.711048208366E+03   -0.77294E-05   -0.98819E-05 10484   0.906E-02
   1 F= -.71104821E+03 E0= -.71097103E+03  d E =-.154349E+00

Y2Zn, as DFT relaxed it:
Pnma; a 6.830, b 4.996, c 9.002, α 90.0, β 90.0, γ 90.0
Y 4c 0.335 0.750 0.579
Y 4c 0.015 0.250 0.689
Zn 4c 0.767 0.750 0.599
Y has 11 or 12 neighbours at 2.94–3.65 Å; Zn has 7 neighbours at 2.94–3.13 Å.

The relaxation of Y2Zn on the coarser k-mesh, printed by the script:
step   energy/eV  volume/Å³  force/(eV/Å)  pressure/GPa  cycles
   1   -197.8917     310.32        0.0577        -0.519      10
   2  -197.89098    304.154        0.0593           0.6      13
   3  -197.90296    307.263         0.023         0.056      14
   4  -197.90334      307.2        0.0056         0.053      15

VASP's OSZICAR for Y2Zn, on the final 7×5×4 k-mesh:
       N       E                     dE             d eps       ncg     rms          rms(c)
DAV:   1    -0.198111280744E+03   -0.19811E+03   -0.49021E+00 10304   0.198E+01    0.363E+00
DAV:   2    -0.197929313271E+03    0.18197E+00   -0.18619E+00 10944   0.161E+01    0.377E+00
DAV:   3    -0.197915024905E+03    0.14288E-01   -0.10256E-01 10216   0.408E+00    0.295E+00
DAV:   4    -0.197915369126E+03   -0.34422E-03   -0.48603E-02  8960   0.146E+00    0.533E-01
DAV:   5    -0.197914241182E+03    0.11279E-02   -0.73157E-03 10752   0.468E-01    0.277E-01
DAV:   6    -0.197914247073E+03   -0.58912E-05   -0.42688E-04 11296   0.129E-01    0.383E-02
DAV:   7    -0.197914235142E+03    0.11932E-04   -0.52058E-05  9096   0.388E-02    0.121E-02
DAV:   8    -0.197914228305E+03    0.68362E-05   -0.31304E-06  4848   0.151E-02    0.843E-03
DAV:   9    -0.197914221936E+03    0.63694E-05   -0.24034E-06  4656   0.237E-02    0.419E-03
DAV:  10    -0.197914222106E+03   -0.16939E-06   -0.13696E-06  4584   0.166E-02
   1 F= -.19791422E+03 E0= -.19790454E+03  d E =-.193580E-01

Y5Zn2Sn, as DFT relaxed it:
I4/mcm; a 8.040, b 8.040, c 12.958, α 90.0, β 90.0, γ 90.0
Y 16l 0.658 0.158 0.355
Y 4c 0.500 0.500 0.500
Zn 8h 0.132 0.632 0.500
Sn 4a 0.500 0.500 0.250
Y has 12 or 14 neighbours at 3.00–3.75 Å; Zn has 8 neighbours at 3.00–3.14 Å; Sn has 10 neighbours at 3.24–3.32 Å.

The relaxation of Y5Zn2Sn on the coarser k-mesh, printed by the script:
step   energy/eV  volume/Å³  force/(eV/Å)  pressure/GPa  cycles
   1  -291.33003    419.852        0.1162        -0.091      11
   2  -291.30617    411.511        0.1184         1.174      13
   3  -291.33666     418.99         0.025         0.016      14
   4  -291.33946    418.859        0.0056         0.017      14

VASP's OSZICAR for Y5Zn2Sn, on the final 5×5×5 k-mesh:
       N       E                     dE             d eps       ncg     rms          rms(c)
DAV:   1    -0.291412734297E+03   -0.29141E+03   -0.54515E+00  7248   0.194E+01    0.369E+00
DAV:   2    -0.291325004663E+03    0.87730E-01   -0.10580E+00  7520   0.148E+01    0.367E+00
DAV:   3    -0.291336005773E+03   -0.11001E-01   -0.24255E-01  8336   0.371E+00    0.307E+00
DAV:   4    -0.291342294325E+03   -0.62886E-02   -0.60417E-02  8184   0.161E+00    0.503E-01
DAV:   5    -0.291341606318E+03    0.68801E-03   -0.11561E-02  8288   0.965E-01    0.275E-01
DAV:   6    -0.291341775228E+03   -0.16891E-03   -0.17945E-03  8272   0.314E-01    0.997E-02
DAV:   7    -0.291341814381E+03   -0.39153E-04   -0.33401E-04  6272   0.135E-01    0.426E-02
DAV:   8    -0.291341823961E+03   -0.95795E-05   -0.10090E-04  5768   0.680E-02    0.780E-03
DAV:   9    -0.291341818692E+03    0.52691E-05   -0.30009E-05  4708   0.587E-02    0.708E-03
DAV:  10    -0.291341818985E+03   -0.29300E-06   -0.71848E-06  3624   0.308E-02
   1 F= -.29134182E+03 E0= -.29131943E+03  d E =-.447800E-01

Y2Sn, as DFT relaxed it:
Pnma; a 6.809, b 4.819, c 10.252, α 90.0, β 90.0, γ 90.0
Y 4c 0.664 0.750 0.547
Y 4c 0.928 0.250 0.707
Sn 4c 0.201 0.750 0.632
Y has 12 neighbours at 3.14–3.85 Å; Sn has 10 neighbours at 3.14–3.76 Å.

The relaxation of Y2Sn on the coarser k-mesh, printed by the script:
step   energy/eV  volume/Å³  force/(eV/Å)  pressure/GPa  cycles
   1  -266.53627    338.934        0.1404        -0.536      12
   2  -266.53428    332.194        0.1437         0.618      13
   3  -266.55906    335.865        0.0276         0.036      12
   4  -266.56165    336.177        0.0154         0.041      12
   5  -266.56172    336.379        0.0014        -0.009      14

VASP's OSZICAR for Y2Sn, on the final 7×5×4 k-mesh:
       N       E                     dE             d eps       ncg     rms          rms(c)
DAV:   1    -0.266568839297E+03   -0.26657E+03   -0.35115E+00 11456   0.117E+01    0.279E+00
DAV:   2    -0.266594340946E+03   -0.25502E-01   -0.24570E-01 12752   0.452E+00    0.297E+00
DAV:   3    -0.266597198935E+03   -0.28580E-02   -0.24741E-02 12808   0.101E+00    0.274E+00
DAV:   4    -0.266604674873E+03   -0.74759E-02   -0.67352E-02 11568   0.206E+00    0.512E-01
DAV:   5    -0.266604199100E+03    0.47577E-03   -0.68117E-03 12160   0.826E-01    0.374E-01
DAV:   6    -0.266603710432E+03    0.48867E-03   -0.20594E-03 12296   0.363E-01    0.195E-01
DAV:   7    -0.266603712551E+03   -0.21192E-05   -0.53101E-04 11432   0.168E-01    0.901E-02
DAV:   8    -0.266603691767E+03    0.20785E-04   -0.91414E-05  8720   0.103E-01    0.684E-02
DAV:   9    -0.266603684925E+03    0.68411E-05   -0.12419E-05  6168   0.678E-02    0.360E-02
DAV:  10    -0.266603680130E+03    0.47956E-05   -0.21928E-05  7000   0.409E-02    0.131E-02
DAV:  11    -0.266603679412E+03    0.71790E-06   -0.35200E-06  5208   0.464E-02
   1 F= -.26660368E+03 E0= -.26658980E+03  d E =-.277551E-01

Y8ZnSn3, as DFT relaxed it:
Pmc21; a 4.849, b 19.793, c 6.873, α 90.0, β 90.0, γ 90.0
Y 2b 0.500 0.653 0.332
Y 2a 0.000 0.603 0.651
Y 2b 0.500 0.858 0.846
Y 2b 0.500 0.476 0.419
Y 2a 0.000 0.781 0.561
Y 2a 0.000 0.733 0.064
Y 2a 0.000 0.083 0.659
Y 2b 0.500 0.970 0.461
Zn 2a 0.000 0.065 0.228
Sn 2b 0.500 0.694 0.793
Sn 2a 0.000 0.561 0.191
Sn 2b 0.500 0.815 0.295
Y has 11 to 13 neighbours at 2.97–3.85 Å; Zn has 9 neighbours at 2.97–3.46 Å; Sn has 9 neighbours at 3.11–3.51 Å.

The relaxation of Y8ZnSn3 on the coarser k-mesh, printed by the script:
step   energy/eV  volume/Å³  force/(eV/Å)  pressure/GPa  cycles
   1    -498.461    651.046        0.1761         0.802      69
   2  -498.47978    664.143        0.1713         -0.31      20
   3  -498.52002     660.77        0.1037        -0.028      30
   4   -498.5015    657.304        0.1054         0.241      21
   5   -498.5259    659.817        0.0284         0.018      17
   6  -498.52805    659.651        0.0051        -0.015      25

VASP's OSZICAR for Y8ZnSn3, on the final 7×5×2 k-mesh:
       N       E                     dE             d eps       ncg     rms          rms(c)
DAV:   1    -0.498567534780E+03   -0.49857E+03   -0.49386E-03 14888   0.242E-01    0.956E-02
DAV:   2    -0.498568413492E+03   -0.87871E-03   -0.31251E-03 10336   0.636E-01    0.244E-01
DAV:   3    -0.498567446398E+03    0.96709E-03   -0.16564E-03 10128   0.620E-01    0.162E-02
DAV:   4    -0.498567490251E+03   -0.43853E-04   -0.12164E-04  9680   0.851E-02    0.219E-02
DAV:   5    -0.498567493737E+03   -0.34857E-05   -0.36809E-05  7632   0.623E-02
   1 F= -.49856749E+03 E0= -.49854368E+03  d E =-.476294E-01

Y7ZnSn2, as DFT relaxed it:
Cmc21; a 10.498, b 17.561, c 6.367, α 90.0, β 90.0, γ 90.0
Y 4a 0.500 0.466 0.238
Y 8b 0.310 0.259 0.227
Y 8b 0.686 0.070 0.980
Y 4a 0.500 0.673 0.185
Y 4a 0.500 0.118 0.494
Zn 4a 0.500 0.810 0.438
Sn 8b 0.212 0.095 0.445
Y has 10 to 15 neighbours at 2.88–4.18 Å; Zn has 6 neighbours at 2.88–3.10 Å; Sn has 9 neighbours at 3.07–3.60 Å.

The relaxation of Y7ZnSn2 on the coarser k-mesh, printed by the script:
step   energy/eV  volume/Å³  force/(eV/Å)  pressure/GPa  cycles
   1   -404.9829    577.852        0.1951          0.83      13
   2  -405.00847    589.485        0.1636        -0.239      17
   3  -405.02279    586.618        0.1184         0.086      15
   4  -405.02831    587.002        0.0085             0      17
   5  -405.02831    586.878        0.0039         0.028      18

VASP's OSZICAR for Y7ZnSn2, on the final 5×4×4 k-mesh:
       N       E                     dE             d eps       ncg     rms          rms(c)
DAV:   1    -0.405072282654E+03   -0.40507E+03   -0.62031E+00 10376   0.146E+01    0.574E+00
DAV:   2    -0.405058853345E+03    0.13429E-01   -0.97115E-01 11408   0.114E+01    0.518E+00
DAV:   3    -0.405069554883E+03   -0.10702E-01   -0.26407E-01 12040   0.383E+00    0.382E+00
DAV:   4    -0.405083521055E+03   -0.13966E-01   -0.14390E-01 12064   0.297E+00    0.108E+00
DAV:   5    -0.405079187086E+03    0.43340E-02   -0.35748E-02 11344   0.227E+00    0.326E-01
DAV:   6    -0.405079805243E+03   -0.61816E-03   -0.10494E-02 12096   0.850E-01    0.161E-01
DAV:   7    -0.405079987287E+03   -0.18204E-03   -0.23089E-03 12096   0.495E-01    0.900E-02
DAV:   8    -0.405080037151E+03   -0.49865E-04   -0.77552E-04 12096   0.252E-01    0.338E-02
DAV:   9    -0.405080045888E+03   -0.87366E-05   -0.24730E-04  9832   0.158E-01    0.198E-02
DAV:  10    -0.405080040824E+03    0.50635E-05   -0.87098E-05  7464   0.834E-02    0.859E-03
DAV:  11    -0.405080040397E+03    0.42693E-06   -0.30193E-05  6456   0.673E-02
   1 F= -.40508004E+03 E0= -.40503823E+03  d E =-.836207E-01

Y6ZnSn2, as DFT relaxed it:
P-62m; a 8.280, b 8.280, c 4.270, α 90.0, β 90.0, γ 120.0
Y 3f 0.000 0.602 0.000
Y 3g 0.000 0.258 0.500
Zn 1a 0.000 0.000 0.000
Sn 2d 0.333 0.667 0.500
Y has 13 or 14 neighbours at 3.02–4.27 Å; Zn has 9 neighbours at 3.02–3.30 Å; Sn has 9 neighbours at 3.12–3.31 Å.

The relaxation of Y6ZnSn2 on the coarser k-mesh, printed by the script:
step   energy/eV  volume/Å³  force/(eV/Å)  pressure/GPa  cycles
   1  -182.33976    249.222        0.1194             1       9
   2  -182.35556    254.236        0.1289        -0.178      12
   3  -182.35493    252.769        0.0158         0.342      13
   4  -182.34545    253.921          0.21        -0.201      11
   5  -182.37194    253.371        0.0075         0.079      13
   6  -182.37312    253.551        0.0071         0.026      12

VASP's OSZICAR for Y6ZnSn2, on the final 8×5×5 k-mesh:
       N       E                     dE             d eps       ncg     rms          rms(c)
DAV:   1    -0.182393925839E+03   -0.18239E+03   -0.30244E+00  5984   0.172E+01    0.348E+00
DAV:   2    -0.182365375544E+03    0.28550E-01   -0.43696E-01  6128   0.104E+01    0.295E+00
DAV:   3    -0.182367291732E+03   -0.19162E-02   -0.98653E-02  6360   0.403E+00    0.225E+00
DAV:   4    -0.182371720989E+03   -0.44293E-02   -0.39237E-02  6160   0.163E+00    0.380E-01
DAV:   5    -0.182370918557E+03    0.80243E-03   -0.58219E-03  6488   0.977E-01    0.151E-01
DAV:   6    -0.182370929746E+03   -0.11189E-04   -0.83308E-04  6392   0.198E-01    0.623E-02
DAV:   7    -0.182370934802E+03   -0.50569E-05   -0.89547E-05  4656   0.125E-01    0.186E-02
DAV:   8    -0.182370929451E+03    0.53513E-05   -0.21841E-05  3952   0.442E-02    0.606E-03
DAV:   9    -0.182370924514E+03    0.49374E-05   -0.54162E-06  3256   0.400E-02    0.372E-03
DAV:  10    -0.182370923374E+03    0.11402E-05   -0.19980E-06  2808   0.270E-02
   1 F= -.18237092E+03 E0= -.18233639E+03  d E =-.690645E-01
